# A swap for F1-2: Sr6Ti3Ge2RuO18

Its self-consistent runs, the preliminary ones and those for corrections included. Energies and band edges depend on the cutoff and k-points, and different programs and functionals share no zero. A gap that is reported also takes in k-points off these meshes
| Program | Functional | Cutoff (eV) | Cell | Å³/atom | k-points | Energy (eV) | Band edges on its mesh (eV) | Pressure (GPa) | Largest force (eV/Å) |
| --- | --- | --- | --- | --- | --- | --- | --- | --- | --- |
| Our DFT code | r2scan+rvv10 (spin) | 500 | Sr12Ti6Ge4Ru2O36 | 11.563 | 7 | −107192.30898 | 11.5632 11.9823 | −0.203 | 0.0858 |
| Our DFT code | r2scan+rvv10 (spin) | 500 | Sr12Ti6Ge4Ru2O36 | 11.551 | 10 | −107192.31155 | 11.5593 11.9981 | 0.000 | 0.0014 |
| Our DFT code | r2scan+rvv10 (spin) | 500 | Sr12Ti6Ge4Ru2O36 | 11.551 | 24 | −107192.31130 | 11.5801 11.9981 | 0.000 | 0.0012 |
| Our DFT code | r2scan+rvv10 (spin) | 500 | Sr12Ti6Ge4Ru2O36 | 11.551 | 22 | −107192.31144 | 11.5741 11.9981 | 0.000 | 0.0012 |
| Our DFT code | r2scan+rvv10 (spin) | 500 | Sr12Ti6Ru2Ge4O36 | 11.551 | 9 | −107192.29690 |  | −0.039 | 0.0115 |
| Our DFT code | r2scan+rvv10 (spin) | 500 | Sr12Ti6Ru2Ge4O36 | 11.551 | 9 | −107192.25513 | 11.6874 12.1737 | −0.022 | 0.2623 |
| Our DFT code | r2scan+rvv10 (spin) | 500 | Sr12Ti6Ge4Ru2O36 | 11.551 | 9 | −107192.29693 |  | −0.041 | 0.0146 |
| Our DFT code | r2scan+rvv10 (spin) | 500 | Sr12Ti6Ge4Ru2O36 | 11.551 | 9 | −107192.25491 | 11.6887 12.1742 | −0.023 | 0.2718 |
| Our DFT code | r2scan+rvv10 (spin) | 500 | Sr12Ti6Ru2Ge4O36 | 11.551 | 9 | −107192.27049 |  | 0.045 | 0.0094 |
| Our DFT code | r2scan+rvv10 (spin) | 500 | Sr12Ti6Ru2Ge4O36 | 11.551 | 9 | −107192.21173 | 11.6872 12.1217 | 0.074 | 0.1859 |
| Our DFT code | r2scan+rvv10 (spin) | 500 | Sr12Ti6Ge4Ru2O36 | 11.551 | 22 | −107192.31144 | 11.5741 11.9981 |  |  |
| Our DFT code | r2scan+rvv10 (spin) | 500 | Sr12Ti6Ge4Ru2O36 | 11.551 | 7 | −107192.31124 | 11.5801 11.9981 | 0.000 | 0.0012 |
| Our DFT code | r2scan+rvv10 (spin) | 500 | Sr12Ti6Ru2Ge4O36 | 11.551 | 32 | −107192.29713 |  | −0.039 | 0.0116 |
| Our DFT code | r2scan+rvv10 (spin) | 500 | Sr12Ti6Ge4Ru2O36 | 11.551 | 32 | −107192.29716 |  | −0.041 | 0.0146 |
| Our DFT code | r2scan+rvv10 (spin) | 500 | Sr12Ti6Ru2Ge4O36 | 11.551 | 32 | −107192.27115 |  | 0.045 | 0.0096 |
| Our DFT code | r2scan+rvv10 (spin) | 500 | Sr12Ti6Ge4Ru2O36 | 11.551 | 9 | −107192.31103 | 11.5796 11.9994 | 0.004 | 0.0161 |
